# Powder patterns and thermal motion: Zn3Ag2As2O9, polymorph S17

DFT here is VASP in r²SCAN+rVV10.

The nominal charges in Zn3Ag2As2O9 are Zn +2, Ag +1, As +5 and O -2.

Conventional cell of polymorph S17 at 300 K, from DFT's static cell and the learned potential's expansion by zero-point and thermal motion together
| Space group | a (Å) | b | c | α (°) | β | γ |
| --- | --- | --- | --- | --- | --- | --- |
| P1 | 7.870 | 9.857 | 10.496 | 90.7 | 91.3 | 90.6 |

Its highest X-ray peaks from 2θ = 3.1° to 70°, simulated for a wavelength of 1.5406 Å and lines 0.12° wide, each given by the reflection that adds the most at its top, and how far the learned potential's own cell would shift that
| h k l | d (Å) | 2θ (°) | Peak's height (highest = 100) | Shift in 2θ (°) |
| --- | --- | --- | --- | --- |
| 2 1 −2 | 3.027 | 29.48 | 76 | −0.10 |
| 1 −2 3 | 2.685 | 33.34 | 93 | 0.03 |
| 2 2 −2 | 2.672 | 33.51 | 100 | −0.09 |
| 1 2 3 | 2.647 | 33.84 | 69 | −0.05 |
| 0 0 4 | 2.623 | 34.16 | 59 | 0.02 |
| 3 0 1 | 2.531 | 35.44 | 56 | −0.18 |

Mean square displacements in S17 at 300 K, in the learned potential (Å²)
| O | Zn | As | Ag |
| --- | --- | --- | --- |
| 0.0127 | 0.0106 | 0.0073 | 0.0242 |

Limits and warnings
Texture, absorption, anomalous scattering and diffuse scattering are left out.
For Ag in S17 47% of the rms force isn't harmonic at 300 K, so that element's motion is rough from there.
No separate long-range electric term is added to the phonons, so the splitting of longitudinal from transverse optical modes is missing at Γ and rough near it.
